# A search under pressure: NiH2BrN

DFT here is VASP in r²SCAN+rVV10.

S2 at 5 GPa, as DFT relaxed it:
P21; a 5.687, b 3.633, c 10.745, α 90.0, β 97.7, γ 90.0
Ni 2a 0.614 0.988 0.113
Ni 2a 0.865 0.302 0.364
H 2a 0.502 0.018 0.771
H 2a 0.245 0.320 0.086
H 2a 0.437 0.142 0.298
H 2a 0.768 0.468 0.008
Br 2a 0.747 0.799 0.503
Br 2a 0.997 0.792 0.218
N 2a 0.662 0.685 0.975
N 2a 0.565 0.263 0.254
Ni has 4 or 6 Br/N at 1.86–2.60 Å; H has 1 N at 1.02–1.03 Å.

VASP's OSZICAR for S2 at 5 GPa, and the stress from its OUTCAR, to which the script adds a correction for the finite basis (the Pulay stress):
       N       E                     dE             d eps       ncg     rms          rms(c)
DAV:   1     0.266446823810E+04    0.26645E+04   -0.64651E+04 14356   0.362E+03
DAV:   2     0.331498112050E+03   -0.23330E+04   -0.21524E+04 15856   0.120E+03
DAV:   3    -0.157969074517E+03   -0.48947E+03   -0.44919E+03 17186   0.681E+02
DAV:   4    -0.223603329329E+03   -0.65634E+02   -0.60657E+02 17112   0.309E+02
DAV:   5    -0.231395175256E+03   -0.77918E+01   -0.74824E+01 17184   0.129E+02
DAV:   6    -0.232317311377E+03   -0.92214E+00   -0.89134E+00 16912   0.322E+01    0.526E+01
DAV:   7    -0.174863300917E+03    0.57454E+02   -0.22572E+02 15696   0.428E+02    0.335E+01
DAV:   8    -0.171792835608E+03    0.30705E+01   -0.29781E+01 14840   0.221E+02    0.197E+01
DAV:   9    -0.171751231854E+03    0.41604E-01   -0.50854E+00 15976   0.860E+01    0.144E+01
DAV:  10    -0.172118257011E+03   -0.36703E+00   -0.55778E+00 16640   0.846E+01    0.606E+00
DAV:  11    -0.172164259425E+03   -0.46002E-01   -0.10937E+00 16312   0.314E+01    0.411E+00
DAV:  12    -0.172181587162E+03   -0.17328E-01   -0.34600E-01 17016   0.166E+01    0.223E+00
DAV:  13    -0.172191240791E+03   -0.96536E-02   -0.16108E-01 16624   0.146E+01    0.698E-01
DAV:  14    -0.172189113229E+03    0.21276E-02   -0.27936E-02 16264   0.869E+00    0.301E-01
DAV:  15    -0.172189731439E+03   -0.61821E-03   -0.69102E-03 17088   0.221E+00    0.161E-01
DAV:  16    -0.172189775532E+03   -0.44093E-04   -0.18224E-03 15656   0.179E+00    0.653E-02
DAV:  17    -0.172189824633E+03   -0.49101E-04   -0.35027E-04 15952   0.530E-01    0.475E-02
DAV:  18    -0.172189829328E+03   -0.46954E-05   -0.88749E-05 12376   0.317E-01    0.168E-02
DAV:  19    -0.172189832381E+03   -0.30524E-05   -0.22159E-05  7984   0.132E-01
   1 F= -.17218983E+03 E0= -.17218983E+03  d E =-.512968E-78  mag=     3.9999
  in kB      37.60211    37.43388    37.43231     0.00000     0.00000     0.08836
  external pressure =       37.49 kB  Pullay stress =        0.00 kB

S1 at 5 GPa, as DFT relaxed it:
C2; a 14.124, b 3.595, c 10.911, α 90.0, β 127.1, γ 90.0
Ni 4c 0.137 0.239 0.382
Ni 4c 0.887 0.529 0.125
H 4c 0.916 0.762 0.791
H 4c 0.762 0.102 0.345
H 4c 0.561 0.876 0.119
H 4c 0.168 0.738 0.551
Br 4c 0.313 0.522 0.924
Br 4c 0.953 0.030 0.322
N 4c 0.222 0.950 0.565
N 4c 0.050 0.501 0.193
Ni has 4 or 6 Br/N at 1.86–2.55 Å; H has 1 N at 1.02 Å.

VASP's OSZICAR for S1 at 5 GPa, and the stress from its OUTCAR, to which the script adds a correction for the finite basis (the Pulay stress):
       N       E                     dE             d eps       ncg     rms          rms(c)
DAV:   1     0.266159828557E+04    0.26616E+04   -0.64592E+04 25592   0.366E+03
DAV:   2     0.316768070387E+03   -0.23448E+04   -0.21799E+04 28995   0.123E+03
DAV:   3    -0.158630775753E+03   -0.47540E+03   -0.43714E+03 30530   0.704E+02
DAV:   4    -0.223693562992E+03   -0.65063E+02   -0.60893E+02 30394   0.335E+02
DAV:   5    -0.231068224736E+03   -0.73747E+01   -0.71040E+01 30527   0.125E+02
DAV:   6    -0.231966429062E+03   -0.89820E+00   -0.86740E+00 29968   0.307E+01    0.524E+01
DAV:   7    -0.175025661063E+03    0.56941E+02   -0.23179E+02 28032   0.433E+02    0.348E+01
DAV:   8    -0.171789302472E+03    0.32364E+01   -0.30343E+01 26440   0.242E+02    0.205E+01
DAV:   9    -0.171575674583E+03    0.21363E+00   -0.59309E+00 27552   0.947E+01    0.150E+01
DAV:  10    -0.172082155066E+03   -0.50648E+00   -0.53943E+00 29360   0.852E+01    0.632E+00
DAV:  11    -0.172131410933E+03   -0.49256E-01   -0.10540E+00 29560   0.251E+01    0.418E+00
DAV:  12    -0.172162511804E+03   -0.31101E-01   -0.39761E-01 30176   0.205E+01    0.242E+00
DAV:  13    -0.172170305260E+03   -0.77935E-02   -0.18489E-01 28904   0.161E+01    0.758E-01
DAV:  14    -0.172168327643E+03    0.19776E-02   -0.30811E-02 29112   0.815E+00    0.290E-01
DAV:  15    -0.172169731793E+03   -0.14041E-02   -0.87429E-03 30344   0.150E+00    0.208E-01
DAV:  16    -0.172169636736E+03    0.95057E-04   -0.25912E-03 27792   0.261E+00    0.743E-02
DAV:  17    -0.172169709573E+03   -0.72836E-04   -0.54315E-04 29248   0.561E-01    0.480E-02
DAV:  18    -0.172169713564E+03   -0.39919E-05   -0.65948E-05 20944   0.260E-01    0.225E-02
DAV:  19    -0.172169721357E+03   -0.77930E-05   -0.58502E-05 17920   0.127E-01    0.115E-02
DAV:  20    -0.172169722346E+03   -0.98818E-06   -0.64789E-06 12488   0.894E-02
   1 F= -.17216972E+03 E0= -.17216972E+03  d E =-.112408E-24  mag=     4.0000
  in kB      37.22503    37.27480    37.17070    -0.00000     0.00000     0.03910
  external pressure =       37.22 kB  Pullay stress =        0.00 kB

S3 at 5 GPa, as DFT relaxed it:
P1; a 3.579, b 10.918, c 11.587, α 79.0, β 88.3, γ 84.9
Ni 0.272 0.998 0.126
Ni 0.718 0.486 0.392
Ni 0.016 0.003 0.372
Ni 0.999 0.474 0.143
Ni 0.243 0.498 0.616
Ni 0.222 0.979 0.889
Ni 0.536 0.496 0.866
Ni 0.463 0.972 0.644
H 0.669 0.823 0.833
H 0.566 0.662 0.496
H 0.377 0.799 0.047
H 0.359 0.679 0.696
H 0.764 0.363 0.586
H 0.211 0.183 0.216
H 0.203 0.635 0.428
H 0.255 0.795 0.801
H 0.241 0.352 0.335
H 0.766 0.101 0.999
H 0.134 0.329 0.512
H 0.808 0.147 0.182
H 0.738 0.881 0.014
H 0.757 0.607 0.670
H 0.137 0.177 0.968
H 0.853 0.296 0.313
Br 0.989 0.621 0.945
Br 0.571 0.875 0.294
Br 0.450 0.604 0.214
Br 0.993 0.849 0.561
Br 0.477 0.127 0.455
Br 0.086 0.365 0.796
Br 0.908 0.100 0.722
Br 0.540 0.350 0.063
N 0.452 0.889 0.025
N 0.057 0.109 0.218
N 0.423 0.591 0.478
N 0.978 0.377 0.303
N 0.965 0.403 0.530
N 0.495 0.592 0.705
N 0.051 0.089 0.989
N 0.423 0.865 0.797
Ni has 4 or 6 Br/N at 1.85–2.57 Å; H has 1 N at 1.02–1.03 Å.

VASP's OSZICAR for S3 at 5 GPa, and the stress from its OUTCAR, to which the script adds a correction for the finite basis (the Pulay stress):
       N       E                     dE             d eps       ncg     rms          rms(c)
DAV:   1     0.537759867231E+04    0.53776E+04   -0.12575E+05 19680   0.361E+03
DAV:   2     0.688781331225E+03   -0.46888E+04   -0.43527E+04 22110   0.128E+03
DAV:   3    -0.291451581262E+03   -0.98023E+03   -0.89729E+03 23040   0.736E+02
DAV:   4    -0.442731723093E+03   -0.15128E+03   -0.14153E+03 22830   0.393E+02
DAV:   5    -0.461226540519E+03   -0.18495E+02   -0.17828E+02 22170   0.178E+02
DAV:   6    -0.463728446046E+03   -0.25019E+01   -0.24345E+01 22920   0.449E+01    0.734E+01
DAV:   7    -0.348364685575E+03    0.11536E+03   -0.36211E+02 19980   0.425E+02    0.483E+01
DAV:   8    -0.343787348281E+03    0.45773E+01   -0.70213E+01 20295   0.242E+02    0.292E+01
DAV:   9    -0.343105881083E+03    0.68147E+00   -0.12661E+01 20205   0.105E+02    0.215E+01
DAV:  10    -0.344059457553E+03   -0.95358E+00   -0.10063E+01 21675   0.833E+01    0.946E+00
DAV:  11    -0.344157218770E+03   -0.97761E-01   -0.22586E+00 22890   0.270E+01    0.608E+00
DAV:  12    -0.344203645511E+03   -0.46427E-01   -0.45521E-01 21720   0.176E+01    0.388E+00
DAV:  13    -0.344229085635E+03   -0.25440E-01   -0.33276E-01 22935   0.122E+01    0.139E+00
DAV:  14    -0.344231270376E+03   -0.21847E-02   -0.58472E-02 20625   0.690E+00    0.618E-01
DAV:  15    -0.344231390771E+03   -0.12040E-03   -0.18877E-02 22365   0.372E+00    0.319E-01
DAV:  16    -0.344232638342E+03   -0.12476E-02   -0.58976E-03 22470   0.123E+00    0.223E-01
DAV:  17    -0.344232561639E+03    0.76703E-04   -0.16734E-03 19875   0.156E+00    0.854E-02
DAV:  18    -0.344232691357E+03   -0.12972E-03   -0.77714E-04 21360   0.507E-01    0.577E-02
DAV:  19    -0.344232668958E+03    0.22398E-04   -0.13769E-04 16620   0.325E-01    0.260E-02
DAV:  20    -0.344232667481E+03    0.14772E-05   -0.33120E-05 11190   0.131E-01
   1 F= -.34423267E+03 E0= -.34423267E+03  d E =-.373915E-16  mag=     7.9988
  in kB      37.16010    37.92825    38.10750    -0.06669    -0.02603     0.12107
  external pressure =       37.73 kB  Pullay stress =        0.00 kB

Ni3N at 5 GPa, as DFT relaxed it:
P6322; a 4.528, b 4.528, c 4.193, α 90.0, β 90.0, γ 120.0
Ni 6g 0.000 0.674 0.000
N 2d 0.667 0.333 0.250
Ni has 2 N at 1.85 Å.

VASP's OSZICAR for Ni3N at 5 GPa, and the stress from its OUTCAR, to which the script adds a correction for the finite basis (the Pulay stress):
       N       E                     dE             d eps       ncg     rms          rms(c)
DAV:   1    -0.928340060002E+02   -0.92834E+02   -0.30877E+00 16088   0.672E+01    0.511E+00
DAV:   2    -0.923878391699E+02    0.44617E+00   -0.26487E+00 15936   0.717E+01    0.378E+00
DAV:   3    -0.921943445871E+02    0.19349E+00   -0.88205E-01 13752   0.440E+01    0.521E-01
DAV:   4    -0.922028794999E+02   -0.85349E-02   -0.74302E-02 16208   0.864E+00    0.304E-01
DAV:   5    -0.922020035140E+02    0.87599E-03   -0.82518E-03 16792   0.263E+00    0.568E-02
DAV:   6    -0.922019458444E+02    0.57670E-04   -0.75030E-04 14904   0.920E-01    0.196E-02
DAV:   7    -0.922019968863E+02   -0.51042E-04   -0.16730E-04 16624   0.372E-01    0.116E-02
DAV:   8    -0.922020249052E+02   -0.28019E-04   -0.23870E-05 11656   0.187E-01    0.282E-03
DAV:   9    -0.922020174517E+02    0.74535E-05   -0.21954E-06  5984   0.736E-02    0.116E-03
DAV:  10    -0.922020192220E+02   -0.17702E-05   -0.88119E-07  5760   0.366E-02
   1 F= -.92202019E+02 E0= -.92192011E+02  d E =-.200160E-01
  in kB       8.03937     8.03937    10.62460    -0.00000     0.00000     0.00000
  external pressure =        8.90 kB  Pullay stress =        0.00 kB

NiBr2 at 5 GPa, as DFT relaxed it:
P-3m1; a 3.560, b 3.560, c 5.663, α 90.0, β 90.0, γ 120.0
Ni 1a 0.000 0.000 0.000
Br 2d 0.333 0.667 0.249
Ni has 6 Br at 2.49 Å.

VASP's OSZICAR for NiBr2 at 5 GPa, and the stress from its OUTCAR, to which the script adds a correction for the finite basis (the Pulay stress):
       N       E                     dE             d eps       ncg     rms          rms(c)
DAV:   1     0.156506416329E+03    0.15651E+03   -0.19048E+04  6592   0.234E+03
DAV:   2    -0.427420104949E+02   -0.19925E+03   -0.18686E+03  7120   0.519E+02
DAV:   3    -0.512201832120E+02   -0.84782E+01   -0.84535E+01  6480   0.906E+01
DAV:   4    -0.513938933976E+02   -0.17371E+00   -0.17368E+00  5888   0.859E+00
DAV:   5    -0.514013070978E+02   -0.74137E-02   -0.74136E-02  6256   0.163E+00
DAV:   6    -0.514014774135E+02   -0.17032E-03   -0.17031E-03  6320   0.234E-01    0.184E+01
DAV:   7    -0.402309265199E+02    0.11171E+02   -0.24105E+01  6288   0.225E+02    0.628E+00
DAV:   8    -0.403964541323E+02   -0.16553E+00   -0.10023E+00  7360   0.434E+01    0.393E+00
DAV:   9    -0.404647215353E+02   -0.68267E-01   -0.40239E-01  5792   0.228E+01    0.193E+00
DAV:  10    -0.404880080105E+02   -0.23286E-01   -0.97275E-02  7424   0.111E+01    0.832E-01
DAV:  11    -0.404956799115E+02   -0.76719E-02   -0.11032E-02  6400   0.581E+00    0.449E-01
DAV:  12    -0.404964519357E+02   -0.77202E-03   -0.53674E-03  6640   0.420E+00    0.187E-01
DAV:  13    -0.404967360752E+02   -0.28414E-03   -0.34004E-03  6032   0.361E+00    0.717E-02
DAV:  14    -0.404966936066E+02    0.42469E-04   -0.24365E-04  7280   0.602E-01    0.303E-02
DAV:  15    -0.404966543317E+02    0.39275E-04   -0.38595E-05  6704   0.305E-01    0.112E-02
DAV:  16    -0.404966464514E+02    0.78802E-05   -0.86338E-06  6352   0.101E-01    0.456E-03
DAV:  17    -0.404966415882E+02    0.48632E-05   -0.53593E-07  4560   0.288E-02    0.293E-03
DAV:  18    -0.404966395325E+02    0.20558E-05   -0.45614E-07  3888   0.442E-02    0.146E-03
DAV:  19    -0.404966394915E+02    0.40937E-07   -0.16661E-07  3760   0.804E-03
   1 F= -.40496639E+02 E0= -.40496639E+02  d E =-.172650E-16  mag=     2.0000
  in kB      41.93359    41.93359    42.22166     0.00000    -0.00000    -0.00000
  external pressure =       42.03 kB  Pullay stress =        0.00 kB

N at 5 GPa, as DFT relaxed it:
R-3c; a 8.157, b 8.157, c 11.337, α 90.0, β 90.0, γ 120.0
N 36f 0.458 0.393 0.114
N 12c 0.333 0.667 0.618
N–N contacts of 1.09–1.10 Å.

VASP's OSZICAR for N at 5 GPa, and the stress from its OUTCAR, to which the script adds a correction for the finite basis (the Pulay stress):
       N       E                     dE             d eps       ncg     rms          rms(c)
DAV:   1    -0.143407406074E+03   -0.14341E+03   -0.27704E+00  4712   0.215E+01    0.129E+00
DAV:   2    -0.143397981553E+03    0.94245E-02   -0.83744E-02  5096   0.189E+00    0.692E-01
DAV:   3    -0.143396570115E+03    0.14114E-02   -0.15609E-02  5996   0.917E-01    0.142E-01
DAV:   4    -0.143396617516E+03   -0.47402E-04   -0.38839E-04  5792   0.155E-01    0.535E-02
DAV:   5    -0.143396624220E+03   -0.67036E-05   -0.54993E-05  5182   0.419E-02    0.683E-03
DAV:   6    -0.143396623905E+03    0.31455E-06   -0.19113E-06  2432   0.149E-02
   1 F= -.14339662E+03 E0= -.14339662E+03  d E =-.380241E-10
  in kB      45.68264    45.68264    46.05732    -0.00000     0.00000    -0.00000
  external pressure =       45.81 kB  Pullay stress =        0.00 kB

NiH6Br2N2 at 5 GPa, as DFT relaxed it:
C2/m; a 7.834, b 7.676, c 3.701, α 90.0, β 90.1, γ 90.0
Ni 2a 0.000 0.000 0.000
H 8j 0.195 0.394 0.120
H 4i 0.194 0.500 0.740
Br 4h 0.000 0.230 0.500
N 4i 0.755 0.500 0.007
Ni has 6 Br/N at 2.00–2.56 Å; H has 1 N at 1.02 Å.

VASP's OSZICAR for NiH6Br2N2 at 5 GPa, and the stress from its OUTCAR, to which the script adds a correction for the finite basis (the Pulay stress):
       N       E                     dE             d eps       ncg     rms          rms(c)
DAV:   1     0.409746135958E+03    0.40975E+03   -0.25920E+04  9400   0.222E+03
DAV:   2    -0.512211012669E+02   -0.46097E+03   -0.42911E+03  8792   0.710E+02
DAV:   3    -0.100280307227E+03   -0.49059E+02   -0.48130E+02  9448   0.215E+02
DAV:   4    -0.103085808252E+03   -0.28055E+01   -0.27891E+01  9192   0.509E+01
DAV:   5    -0.103286245262E+03   -0.20044E+00   -0.20026E+00  8336   0.107E+01
DAV:   6    -0.103301345025E+03   -0.15100E-01   -0.15095E-01  8840   0.331E+00    0.272E+01
DAV:   7    -0.839850476621E+02    0.19316E+02   -0.56584E+01  8584   0.253E+02    0.142E+01
DAV:   8    -0.830212029438E+02    0.96384E+00   -0.59504E+00  9032   0.112E+02    0.739E+00
DAV:   9    -0.829027727735E+02    0.11843E+00   -0.23315E+00  9576   0.469E+01    0.435E+00
DAV:  10    -0.828609711817E+02    0.41802E-01   -0.39430E-01  9896   0.231E+01    0.248E+00
DAV:  11    -0.828848173449E+02   -0.23846E-01   -0.31016E-01  9520   0.238E+01    0.171E+00
DAV:  12    -0.828610334824E+02    0.23784E-01   -0.12756E-01  7976   0.215E+01    0.391E-01
DAV:  13    -0.828618807114E+02   -0.84723E-03   -0.17936E-02  9480   0.396E+00    0.151E-01
DAV:  14    -0.828622500723E+02   -0.36936E-03   -0.24253E-03  8880   0.176E+00    0.666E-02
DAV:  15    -0.828623599944E+02   -0.10992E-03   -0.15687E-04  9264   0.616E-01    0.290E-02
DAV:  16    -0.828623749911E+02   -0.14997E-04   -0.53377E-05  8424   0.943E-02    0.123E-02
DAV:  17    -0.828623685852E+02    0.64059E-05   -0.68281E-06  6232   0.616E-02    0.465E-03
DAV:  18    -0.828623678765E+02    0.70871E-06   -0.19490E-06  4192   0.532E-02
   1 F= -.82862368E+02 E0= -.82862368E+02  d E =-.180742-126  mag=     2.0000
  in kB      41.83781    40.97757    40.67369     0.00000     0.00000    -0.03452
  external pressure =       41.16 kB  Pullay stress =        0.00 kB
